# A molecule's splitting by DFT for S13: RbCu2BO3

Its self-consistent runs, the preliminary ones and those for corrections included. Energies and band edges depend on the cutoff and k-points, and different programs and functionals share no zero. A gap that is reported also takes in k-points off these meshes
| Program | Functional | Cutoff (eV) | Cell | Å³/atom | k-points | Energy (eV) | Band edges on its mesh (eV) | Pressure (GPa) | Largest force (eV/Å) |
| --- | --- | --- | --- | --- | --- | --- | --- | --- | --- |
| Our DFT code | r2scan | 500 | Rb4Cu8B4O12 | 16.562 | 10 | −73622.36401 | 5.5526 7.7654 | 0.703 | 0.0718 |
| Our DFT code | r2scan | 500 | Rb4Cu8B4O12 | 17.260 | 10 | −73622.40941 | 5.1693 7.3420 | 0.005 | 0.0046 |
| Our DFT code | r2scan | 500 | Rb4Cu8B4O12 | 17.260 | 28 | −73622.40943 | 5.1693 7.3420 | 0.005 | 0.0045 |
| Our DFT code | r2scan | 500 | O24Rb8Cu16B8 | 34.305 | 4 | −147243.61620 | 0.6874 2.8794 | −0.014 | 0.0184 |
| Our DFT code | r2scan | 500 | H2 | 975.000 | 1 | −31.89133 | −10.8017 0.0955 | 0.000 | 0.0074 |
| Our DFT code | r2scan | 500 | O24Rb8Cu16B8H2 | 33.122 | 4 | −147274.32082 | 0.6431 2.8235 | 0.019 | 0.2703 |
| Our DFT code | r2scan | 500 | O24Rb8Cu16B8 | 34.305 | 4 | −147243.61620 | 0.6873 2.8793 | −0.014 | 0.0184 |
| Our DFT code | r2scan | 500 | O24Rb8Cu16B8H2 | 33.122 | 4 | −147274.33523 | 0.6631 2.8482 | 0.006 | 0.1712 |
| Our DFT code | r2scan | 500 | O24Rb8Cu16B8H2 | 33.122 | 4 | −147274.33681 | 0.6633 2.8492 | −0.002 | 0.1849 |
| Our DFT code | r2scan | 500 | O24Rb8Cu16B8H2 | 33.122 | 4 | −147274.33745 | 0.6618 2.8469 | −0.004 | 0.1754 |
| Our DFT code | r2scan | 500 | O24Rb8Cu16B8H2 | 33.122 | 4 | −147274.37776 | 0.6385 2.8278 | −0.009 | 0.5508 |
| Our DFT code | r2scan | 500 | O24Rb8Cu16B8H2 | 33.122 | 4 | −147275.51874 | 0.7080 2.9006 | −0.018 | 0.1090 |
| Our DFT code | r2scan | 500 | O24Rb8Cu16B8H2 | 33.122 | 4 | −147275.52246 | 0.7117 2.9044 | −0.034 | 0.0745 |
| Our DFT code | r2scan | 500 | O24Rb8Cu16B8H2 | 33.122 | 4 | −147275.52806 | 0.7180 2.9107 | −0.038 | 0.0592 |
| Our DFT code | r2scan | 500 | O24Rb8Cu16B8H2 | 33.122 | 4 | −147275.53779 | 0.7227 2.9159 | −0.037 | 0.0672 |
| Our DFT code | r2scan | 500 | O24Rb8Cu16B8H2 | 33.122 | 4 | −147275.53849 | 0.7241 2.9174 | −0.035 | 0.0497 |
| Our DFT code | r2scan | 500 | O24Rb8Cu16B8H2 | 33.122 | 4 | −147275.54936 | 0.7221 2.9156 | −0.031 | 0.0654 |
| Our DFT code | r2scan | 500 | O24Rb8Cu16B8H2 | 33.122 | 4 | −147275.54676 | 0.7229 2.9164 | −0.033 | 0.0731 |
| Our DFT code | r2scan | 500 | O24Rb8Cu16B8H2 | 33.122 | 4 | −147275.55320 | 0.7199 2.9134 | −0.031 | 0.0555 |
| Our DFT code | r2scan | 500 | O24Rb8Cu16B8H2 | 33.122 | 4 | −147275.56061 | 0.7155 2.9093 | −0.025 | 0.0459 |
| Our DFT code | r2scan | 500 | O24Rb8Cu16B8H2 | 33.122 | 4 | −147275.56496 | 0.7110 2.9047 | −0.017 | 0.0512 |
| Our DFT code | r2scan | 500 | O24Rb8Cu16B8H2 | 33.122 | 4 | −147275.56513 | 0.7074 2.9010 | −0.008 | 0.0572 |
| Our DFT code | r2scan | 500 | O24Rb8Cu16B8H2 | 33.122 | 4 | −147275.56396 | 0.7070 2.9001 | −0.007 | 0.0470 |
| Our DFT code | r2scan | 500 | O24Rb8Cu16B8H2 | 33.122 | 4 | −147275.55840 | 0.7097 2.9029 | 0.001 | 0.0558 |
| Our DFT code | r2scan | 500 | O24Rb8Cu16B8H2 | 33.122 | 4 | −147275.56554 | 0.7042 2.8981 | 0.001 | 0.0681 |
| Our DFT code | r2scan | 500 | O24Rb8Cu16B8H2 | 33.122 | 4 | −147275.54669 | 0.7021 2.8958 | −0.000 | 0.0442 |
| Our DFT code | r2scan | 500 | O24Rb8Cu16B8H2 | 33.122 | 4 | −147275.55966 | 0.7094 2.9025 | 0.001 | 0.0529 |
| Our DFT code | r2scan | 500 | O24Rb8Cu16B8H2 | 33.122 | 4 | −147275.55944 | 0.6980 2.8929 | −0.005 | 0.0526 |
| Our DFT code | r2scan | 500 | O24Rb8Cu16B8H2 | 33.122 | 4 | −147275.57107 | 0.7010 2.8955 | −0.011 | 0.0259 |
| Our DFT code | r2scan | 500 | O24Rb8Cu16B8H2 | 33.122 | 4 | −147275.56760 | 0.7053 2.8993 | −0.013 | 0.0372 |
| Our DFT code | r2scan | 500 | O24Rb8Cu16B8H2 | 33.122 | 4 | −147275.05971 | 0.6921 2.7976 | 0.019 | 0.3974 |
| Our DFT code | r2scan | 500 | O24Rb8Cu16B8H2 | 33.122 | 8 | −147274.33778 | 0.6617 2.8468 | −0.004 | 0.1755 |
| Our DFT code | r2scan | 500 | O24Rb8Cu16B8 | 34.305 | 6 | −147243.61655 | 0.6872 2.8793 | −0.014 | 0.0185 |
| Our DFT code | r2scan | 500 | O24Rb8Cu16B8 | 34.305 | 4 | −147243.61586 | 0.6876 2.8796 | −0.014 | 0.0287 |
| Our DFT code | r2scan | 500 | O24Rb8Cu16B8H2 | 33.122 | 8 | −147275.57141 | 0.7009 2.8955 | −0.011 | 0.0260 |
| Our DFT code | r2scan | 500 | O24Rb8Cu16B8H2 | 33.122 | 8 | −147275.06002 | 0.6920 2.7975 | 0.019 | 0.3974 |

Further known sources of error: the slab's atoms that were held still.
